# More states and competing phases in DFT: TaVAu2O6

DFT here is VASP in r²SCAN+rVV10.

V2O5, as DFT relaxed it:
Pmmn (origin choice 1); a 3.535, b 11.566, c 4.216, α 90.0, β 90.0, γ 90.0
V 4e 0.000 0.148 0.889
O 2a 0.000 0.000 0.994
O 4e 0.000 0.147 0.514
O 4e 0.500 0.181 0.997
V has 4 O at 1.58–1.87 Å.
These counts stop at a tight bond cutoff, and leave out longer V–O bonds that the coordinates give.

The relaxation of V2O5 on the coarser k-mesh, printed by the script:
step   energy/eV  volume/Å³  force/(eV/Å)  pressure/GPa  cycles
   1  -155.85503    175.729        0.9727        -3.795      15
   2  -155.86744    172.226        0.9131        -2.749      12
   3  -155.90783     172.54        0.1342        -0.493      11
   4   -155.9095    172.881        0.0607         0.057      11
   5  -155.90987    172.377        0.0051         0.055      11

VASP's OSZICAR for V2O5, on the final 7×6×2 k-mesh:
       N       E                     dE             d eps       ncg     rms          rms(c)
DAV:   1    -0.158293320621E+03   -0.15829E+03   -0.44968E+00  8780   0.592E+01    0.116E+01
DAV:   2    -0.159084954374E+03   -0.79163E+00   -0.77869E+00  9096   0.842E+01    0.171E+01
DAV:   3    -0.155965302990E+03    0.31197E+01   -0.21821E+00  8944   0.608E+01    0.175E+00
DAV:   4    -0.155945414629E+03    0.19888E-01   -0.48983E-01  8976   0.554E+00    0.153E+00
DAV:   5    -0.155911216291E+03    0.34198E-01   -0.35979E-02  9376   0.473E+00    0.421E-01
DAV:   6    -0.155918951176E+03   -0.77349E-02   -0.24174E-02  9376   0.313E+00    0.796E-01
DAV:   7    -0.155912242016E+03    0.67092E-02   -0.54969E-03  9200   0.227E+00    0.275E-01
DAV:   8    -0.155912257833E+03   -0.15816E-04   -0.10601E-03  8968   0.288E-01    0.193E-01
DAV:   9    -0.155912002746E+03    0.25509E-03   -0.26184E-04  8952   0.332E-01    0.113E-01
DAV:  10    -0.155911957959E+03    0.44787E-04   -0.56697E-05  8016   0.788E-02    0.893E-02
DAV:  11    -0.155911885441E+03    0.72518E-04   -0.10353E-04  8692   0.197E-01    0.266E-02
DAV:  12    -0.155911882154E+03    0.32869E-05   -0.13559E-05  5040   0.464E-02
   1 F= -.15591188E+03 E0= -.15591188E+03  d E =-.622957E-29

TaVO5, as DFT relaxed it:
Pnma; a 11.873, b 5.543, c 6.958, α 90.0, β 90.0, γ 90.0
Ta 4c 0.558 0.250 0.158
V 4c 0.845 0.250 0.971
O 4c 0.921 0.250 0.179
O 4c 0.704 0.250 0.026
O 4b 0.000 0.000 0.500
O 8d 0.123 0.000 0.157
Ta has 6 O at 1.90–2.04 Å; V has 4 O at 1.69–1.72 Å.

The relaxation of TaVO5 on the coarser k-mesh, printed by the script:
step   energy/eV  volume/Å³  force/(eV/Å)  pressure/GPa  cycles
   1  -460.82967    465.007        0.2658        -2.013      13
   2  -460.87923    456.697        0.1867        -0.306      13
   3  -460.89037     456.79        0.0801         0.502      15
   4  -460.89397    457.927         0.011        -0.032      16

VASP's OSZICAR for TaVO5, on the final 4×4×2 k-mesh:
       N       E                     dE             d eps       ncg     rms          rms(c)
DAV:   1    -0.487223255584E+03   -0.48722E+03   -0.48686E+01  9068   0.184E+02    0.649E+01
DAV:   2    -0.466533366593E+03    0.20690E+02   -0.43458E+01  9600   0.117E+02    0.571E+01
DAV:   3    -0.462835177434E+03    0.36982E+01   -0.15585E+01  9752   0.103E+02    0.393E+01
DAV:   4    -0.468089366317E+03   -0.52542E+01   -0.11702E+01  9376   0.796E+01    0.249E+01
DAV:   5    -0.460960169659E+03    0.71292E+01   -0.71868E+00  9424   0.831E+01    0.431E+00
DAV:   6    -0.460895683029E+03    0.64487E-01   -0.13627E+00 10280   0.114E+01    0.184E+00
DAV:   7    -0.460897592135E+03   -0.19091E-02   -0.10263E-01 10112   0.340E+00    0.139E+00
DAV:   8    -0.460897379816E+03    0.21232E-03   -0.18016E-02  9416   0.196E+00    0.556E-01
DAV:   9    -0.460897469536E+03   -0.89720E-04   -0.44489E-03  9928   0.529E-01    0.572E-01
DAV:  10    -0.460897057583E+03    0.41195E-03   -0.17477E-03  9864   0.447E-01    0.194E-01
DAV:  11    -0.460897148108E+03   -0.90526E-04   -0.49088E-04  9608   0.328E-01    0.111E-01
DAV:  12    -0.460897118141E+03    0.29968E-04   -0.23515E-04  8816   0.325E-01    0.125E-01
DAV:  13    -0.460897086586E+03    0.31554E-04   -0.29941E-05  5776   0.144E-01    0.255E-02
DAV:  14    -0.460897089401E+03   -0.28147E-05   -0.73263E-06  4200   0.401E-02
   1 F= -.46089709E+03 E0= -.46089709E+03  d E =-.516015E-54

Ta2O5, as DFT relaxed it:
C2/c; a 12.797, b 4.845, c 5.511, α 90.0, β 104.3, γ 90.0
Ta 8f 0.140 0.246 0.764
O 8f 0.295 0.427 0.872
O 4e 0.000 0.903 0.250
O 8f 0.391 0.942 0.031
Ta has 6 O at 1.84–2.14 Å.

The relaxation of Ta2O5 on the coarser k-mesh, printed by the script:
step   energy/eV  volume/Å³  force/(eV/Å)  pressure/GPa  cycles
   1  -304.37707    167.704        0.1589        -0.844       7
   2  -304.39334    165.402        0.0249        -0.027      10
   3  -304.39358    165.517         0.003         0.084      11

VASP's OSZICAR for Ta2O5, on the final 5×5×4 k-mesh:
       N       E                     dE             d eps       ncg     rms          rms(c)
DAV:   1    -0.304463486441E+03   -0.30446E+03   -0.48185E+00 10052   0.172E+01    0.823E+01
DAV:   2    -0.304393637651E+03    0.69849E-01   -0.28850E-01 11668   0.474E+00    0.505E+01
DAV:   3    -0.304398763312E+03   -0.51257E-02   -0.45127E-02 11772   0.228E+00    0.339E+00
DAV:   4    -0.304395357745E+03    0.34056E-02   -0.80380E-03 12052   0.894E-01    0.570E-01
DAV:   5    -0.304395492848E+03   -0.13510E-03   -0.16869E-03 11236   0.251E-01    0.229E-01
DAV:   6    -0.304395464659E+03    0.28189E-04   -0.14611E-04 10708   0.149E-01    0.747E-02
DAV:   7    -0.304395463802E+03    0.85666E-06   -0.19774E-05  7593   0.393E-02
   1 F= -.30439546E+03 E0= -.30439546E+03  d E =-.328653E-15
